# More states and competing phases in DFT: RbCu2BO3

DFT here is VASP in r²SCAN+rVV10.

S14, as DFT relaxed it:
P212121; a 3.727, b 9.735, c 11.377, α 90.0, β 90.0, γ 90.0
Rb 4a 0.063 0.881 0.095
Cu 4a 0.911 0.010 0.833
Cu 4a 0.915 0.842 0.478
B 4a 0.392 0.195 0.212
O 4a 0.488 0.604 0.370
O 4a 0.286 0.683 0.680
O 4a 0.072 0.831 0.830
Rb has 6 O at 2.77–3.04 Å; Cu has 2 O at 1.83–1.87 Å; B has 3 O at 1.37–1.40 Å; Cu–Cu contacts of 2.50 Å.

The relaxation of S14 on the coarser k-mesh, printed by the script:
step   energy/eV  volume/Å³  force/(eV/Å)  pressure/GPa  cycles
   1  -288.82801    443.142        0.1394        -0.926      16
   2  -288.88407     436.16         0.137        -0.647      20
   3  -288.94757     430.92        0.1106        -0.379      23
   4  -288.99026     426.93        0.0757        -0.561      17
   5  -289.01662    422.332        0.0573         -0.34      16
   6  -289.04216    416.852        0.0445        -0.349      21
   7  -289.04894    411.728        0.0442        -0.011      19
   8  -289.05042    412.745        0.0133         0.029      16

VASP's OSZICAR for S14, on the final 6×3×2 k-mesh:
       N       E                     dE             d eps       ncg     rms          rms(c)
DAV:   1    -0.289950163748E+03   -0.28995E+03   -0.62903E+00  5308   0.355E+01    0.112E+01
DAV:   2    -0.289617058335E+03    0.33311E+00   -0.84645E+00  5208   0.394E+01    0.929E+00
DAV:   3    -0.288989761055E+03    0.62730E+00   -0.21618E+00  5264   0.238E+01    0.328E+00
DAV:   4    -0.289036331096E+03   -0.46570E-01   -0.79704E-01  7208   0.553E+00    0.105E+01
DAV:   5    -0.289045610959E+03   -0.92799E-02   -0.89477E-02  7000   0.265E+00    0.141E+01
DAV:   6    -0.289056049024E+03   -0.10438E-01   -0.58150E-02  6744   0.198E+00    0.115E+01
DAV:   7    -0.289061083303E+03   -0.50343E-02   -0.51879E-02  5672   0.240E+00    0.538E+00
DAV:   8    -0.289052396463E+03    0.86868E-02   -0.16884E-02  5480   0.157E+00    0.467E+00
DAV:   9    -0.289051817142E+03    0.57932E-03   -0.10467E-02  8624   0.396E-01    0.488E+00
DAV:  10    -0.289051926122E+03   -0.10898E-03   -0.12698E-03  7296   0.154E-01    0.499E+00
DAV:  11    -0.289051458297E+03    0.46782E-03   -0.34639E-04  7488   0.117E-01    0.475E+00
DAV:  12    -0.289049583045E+03    0.18753E-02   -0.30824E-03  5544   0.588E-01    0.125E+00
DAV:  13    -0.289049162590E+03    0.42046E-03   -0.21317E-03  6816   0.415E-01    0.430E-01
DAV:  14    -0.289049239053E+03   -0.76463E-04   -0.93734E-04  5960   0.224E-01    0.112E+00
DAV:  15    -0.289049256853E+03   -0.17800E-04   -0.19802E-04  5776   0.463E-02    0.126E+00
DAV:  16    -0.289049222428E+03    0.34425E-04   -0.68343E-05  4752   0.937E-02    0.600E-01
DAV:  17    -0.289049197082E+03    0.25346E-04   -0.84639E-05  4720   0.102E-01    0.216E-01
DAV:  18    -0.289049197883E+03   -0.80150E-06   -0.46259E-05  4112   0.306E-02
   1 F= -.28904920E+03 E0= -.28904920E+03  d E =-.111570E-28

S10, as DFT relaxed it:
P1; a 4.127, b 15.155, c 15.187, α 82.2, β 89.7, γ 89.5
Rb 0.040 0.375 0.374
Rb 0.009 0.115 0.614
Rb 0.981 0.880 0.368
Rb 0.009 0.623 0.604
Rb 0.996 0.031 0.016
Rb 0.026 0.616 0.112
Rb 0.010 0.382 0.863
Rb 0.009 0.877 0.868
Cu 0.495 0.128 0.143
Cu 0.490 0.998 0.488
Cu 0.496 0.684 0.421
Cu 0.441 0.062 0.302
Cu 0.524 0.311 0.555
Cu 0.505 0.934 0.674
Cu 0.509 0.249 0.738
Cu 0.509 0.749 0.739
Cu 0.524 0.498 0.488
Cu 0.518 0.499 0.987
Cu 0.502 0.185 0.919
Cu 0.502 0.566 0.800
Cu 0.516 0.810 0.056
Cu 0.545 0.431 0.174
Cu 0.506 0.748 0.241
Cu 0.576 0.251 0.238
B 0.462 0.930 0.178
B 0.494 0.806 0.551
B 0.516 0.190 0.425
B 0.504 0.063 0.798
B 0.518 0.437 0.680
B 0.549 0.308 0.046
B 0.513 0.690 0.926
B 0.526 0.560 0.296
O 0.388 0.017 0.196
O 0.481 0.789 0.465
O 0.508 0.976 0.779
O 0.509 0.206 0.511
O 0.484 0.100 0.410
O 0.498 0.896 0.564
O 0.496 0.919 0.091
O 0.497 0.073 0.887
O 0.483 0.866 0.249
O 0.505 0.741 0.621
O 0.506 0.132 0.730
O 0.547 0.256 0.355
O 0.511 0.523 0.695
O 0.506 0.291 0.962
O 0.540 0.474 0.279
O 0.527 0.705 0.012
O 0.493 0.601 0.911
O 0.546 0.396 0.063
O 0.537 0.422 0.590
O 0.510 0.573 0.386
O 0.511 0.367 0.745
O 0.611 0.244 0.118
O 0.524 0.630 0.231
O 0.514 0.756 0.856
Rb has 4 or 5 O at 2.74–3.17 Å; Cu has 2 O at 1.80–1.85 Å; B has 3 O at 1.34–1.42 Å; Cu–Cu contacts of 2.50 Å.

The relaxation of S10 on the coarser k-mesh, printed by the script:
step   energy/eV  volume/Å³  force/(eV/Å)  pressure/GPa  cycles
   1  -576.87937    971.992         0.185        -0.902      20
   2    -576.906    962.455        0.1856         -0.74      18
   3  -576.99286    944.769        0.0726         0.023      26
   4  -577.00091    947.123        0.0351         0.117      17
   5  -576.99403    955.391        0.0892         -0.32      16
   6  -577.00626     949.67        0.0389        -0.209      17
   7  -576.99136    949.078        0.3564        -0.606      26
   8  -577.00742    947.787        0.0687        -0.191      18
   9  -577.01003    944.341        0.1565        -0.229      27
  10  -577.01212    941.227        0.1403        -0.021      27
  11  -577.01344    941.765        0.0975         0.042      19
  12  -577.01379    942.348         0.035         0.216      19
  13  -576.99361    948.838        0.4668        -0.132      18
  14  -577.01281    944.166        0.0557        -0.194      17
  15  -577.01374    943.247        0.0307        -0.108      27
  16  -577.01407      940.7        0.0699        -0.093      31
  17  -577.01414    940.476        0.0517         0.332      20
  18  -576.99536    942.466        0.4341         0.021      25
  19  -577.01396    941.166        0.0931        -0.009      31
  20  -577.01433    941.045        0.0188         0.065      26

VASP's OSZICAR for S10, on the final 6×2×2 k-mesh:
       N       E                     dE             d eps       ncg     rms          rms(c)
DAV:   1    -0.581883395753E+03   -0.58188E+03   -0.25307E+01 10680   0.481E+01    0.202E+01
DAV:   2    -0.580163672511E+03    0.17197E+01   -0.51351E+01  9300   0.520E+01    0.250E+01
DAV:   3    -0.577188474881E+03    0.29752E+01   -0.86148E+00 10040   0.276E+01    0.631E+00
DAV:   4    -0.576942287836E+03    0.24619E+00   -0.16550E+00 13480   0.885E+00    0.752E+00
DAV:   5    -0.577020274863E+03   -0.77987E-01   -0.63097E-01 12530   0.296E+00    0.138E+01
DAV:   6    -0.577010319820E+03    0.99550E-02   -0.92823E-02 14320   0.204E+00    0.168E+01
DAV:   7    -0.577009727069E+03    0.59275E-03   -0.44687E-02 13290   0.188E+00    0.172E+01
DAV:   8    -0.577006354804E+03    0.33723E-02   -0.50431E-02 12150   0.144E+00    0.162E+01
DAV:   9    -0.577004874146E+03    0.14807E-02   -0.28585E-02 12680   0.893E-01    0.164E+01
DAV:  10    -0.577004418177E+03    0.45597E-03   -0.92284E-03 15460   0.364E-01    0.167E+01
DAV:  11    -0.577004406607E+03    0.11570E-04   -0.13281E-03 15050   0.115E-01    0.169E+01
DAV:  12    -0.577004270343E+03    0.13626E-03   -0.18860E-04 10910   0.496E-02    0.170E+01
DAV:  13    -0.577004750975E+03   -0.48063E-03   -0.82444E-05  8880   0.966E-02    0.167E+01
DAV:  14    -0.577006636011E+03   -0.18850E-02   -0.17845E-03 13460   0.365E-01    0.144E+01
DAV:  15    -0.577005148362E+03    0.14876E-02   -0.60428E-04 12410   0.179E-01    0.128E+01
DAV:  16    -0.577002001401E+03    0.31470E-02   -0.15277E-03 13240   0.279E-01    0.128E+01
DAV:  17    -0.576999849276E+03    0.21521E-02   -0.18632E-03 15660   0.240E-01    0.124E+01
DAV:  18    -0.576999468951E+03    0.38032E-03   -0.42787E-04 10960   0.114E-01    0.112E+01
DAV:  19    -0.576998114478E+03    0.13545E-02   -0.65243E-04 13520   0.173E-01    0.104E+01
DAV:  20    -0.576995757828E+03    0.23566E-02   -0.39781E-03 15200   0.334E-01    0.623E+00
DAV:  21    -0.576995024057E+03    0.73377E-03   -0.24777E-03 15990   0.233E-01    0.389E+00
DAV:  22    -0.576994919011E+03    0.10505E-03   -0.57236E-04 10910   0.124E-01    0.276E+00
DAV:  23    -0.576994890692E+03    0.28319E-04   -0.16611E-04 11860   0.638E-02    0.230E+00
DAV:  24    -0.576994872989E+03    0.17703E-04   -0.10431E-04  8250   0.590E-02    0.142E+00
DAV:  25    -0.576994844432E+03    0.28557E-04   -0.82785E-05  9330   0.508E-02    0.577E-01
DAV:  26    -0.576994844692E+03   -0.26068E-06   -0.69104E-05  8190   0.312E-02
   1 F= -.57699484E+03 E0= -.57699484E+03  d E =-.449449E-18

S11, as DFT relaxed it:
P-1; a 6.501, b 6.635, c 22.760, α 90.7, β 90.7, γ 99.2
Rb 2i 0.254 0.766 0.625
Rb 2i 0.759 0.261 0.626
Rb 2i 0.228 0.749 0.125
Rb 2i 0.730 0.219 0.119
Cu 2i 0.755 0.762 0.688
Cu 2i 0.744 0.738 0.438
Cu 2i 0.020 0.520 0.751
Cu 2i 0.510 0.010 0.751
Cu 1g 0.000 0.500 0.500
Cu 1f 0.500 0.000 0.500
Cu 2i 0.716 0.719 0.187
Cu 2i 0.770 0.752 0.939
Cu 1c 0.000 0.500 0.000
Cu 1a 0.000 0.000 0.000
B 2i 0.274 0.268 0.687
B 2i 0.243 0.248 0.436
B 2i 0.251 0.247 0.186
B 2i 0.250 0.265 0.937
O 2i 0.306 0.169 0.386
O 2i 0.110 0.387 0.438
O 2i 0.400 0.124 0.689
O 2i 0.200 0.336 0.636
O 2i 0.679 0.821 0.511
O 2i 0.786 0.643 0.260
O 2i 0.340 0.208 0.887
O 2i 0.143 0.426 0.938
O 2i 0.381 0.106 0.187
O 2i 0.186 0.327 0.135
O 2i 0.735 0.858 0.013
O 2i 0.825 0.683 0.761
Rb has 4 O at 2.72–2.95 Å; Cu has 2 O at 1.80–1.86 Å; B has 3 O at 1.35–1.42 Å; Cu–Cu contacts of 2.45 Å.

The relaxation of S11 on the coarser k-mesh, printed by the script:
step   energy/eV  volume/Å³  force/(eV/Å)  pressure/GPa  cycles
   1   -576.9188    983.402        0.2648          -0.9      17
   2  -576.92958    971.204        0.2771        -0.658      19
   3  -577.00958      966.1        0.0984        -0.073      17
   4  -577.01365    972.135        0.1113         0.027      19
   5  -577.01984    972.034        0.0209        -0.197      21
   6  -577.02088    964.111        0.0825         -0.01      17
   7  -577.02242    967.148        0.0145         0.127      17
   8  -577.02184     968.94        0.0217         -0.04      19

VASP's OSZICAR for S11, on the final 4×4×1 k-mesh:
       N       E                     dE             d eps       ncg     rms          rms(c)
DAV:   1    -0.578280167944E+03   -0.57828E+03   -0.17148E+01  6670   0.182E+01    0.186E+01
DAV:   2    -0.577346152880E+03    0.93402E+00   -0.10819E+01  6100   0.265E+01    0.129E+01
DAV:   3    -0.576985425957E+03    0.36073E+00   -0.27520E+00  6010   0.165E+01    0.367E+00
DAV:   4    -0.577043338617E+03   -0.57913E-01   -0.94710E-01  8800   0.802E+00    0.597E+00
DAV:   5    -0.577020853852E+03    0.22485E-01   -0.17845E-01  6770   0.429E+00    0.451E+00
DAV:   6    -0.577025623174E+03   -0.47693E-02   -0.67752E-02  9200   0.993E-01    0.463E+00
DAV:   7    -0.577026329980E+03   -0.70681E-03   -0.12966E-02  9910   0.399E-01    0.721E+00
DAV:   8    -0.577028250358E+03   -0.19204E-02   -0.15602E-02  7570   0.834E-01    0.146E+00
DAV:   9    -0.577028749887E+03   -0.49953E-03   -0.48729E-03  7340   0.433E-01    0.140E+00
DAV:  10    -0.577028754763E+03   -0.48763E-05   -0.14741E-03  7980   0.179E-01    0.121E+00
DAV:  11    -0.577028285650E+03    0.46911E-03   -0.61539E-04  7050   0.176E-01    0.586E-01
DAV:  12    -0.577027974297E+03    0.31135E-03   -0.13701E-03  9680   0.157E-01    0.572E-01
DAV:  13    -0.577027968205E+03    0.60919E-05   -0.16524E-04  7110   0.741E-02
   1 F= -.57702797E+03 E0= -.57702797E+03  d E =-.799358E-17

S23, as DFT relaxed it:
Pmna; a 8.572, b 10.093, c 11.357, α 90.0, β 90.0, γ 90.0
Rb 4e 0.759 0.000 0.500
Rb 4g 0.250 0.504 0.250
Cu 4h 0.000 0.256 0.366
Cu 4h 0.000 0.250 0.866
Cu 4h 0.500 0.012 0.722
Cu 2d 0.500 0.500 0.500
Cu 2c 0.000 0.500 0.500
B 4h 0.500 0.252 0.888
B 4h 0.500 0.253 0.378
O 4h 0.500 0.321 0.487
O 4h 0.500 0.119 0.385
O 4h 0.500 0.386 0.877
O 4h 0.500 0.181 0.990
O 4h 0.000 0.179 0.718
O 4h 0.000 0.329 0.220
Rb has 4 O at 2.76–2.85 Å; Cu has 2 O at 1.80–1.83 Å; B has 3 O at 1.35–1.42 Å.

The relaxation of S23 on the coarser k-mesh, printed by the script:
step   energy/eV  volume/Å³  force/(eV/Å)  pressure/GPa  cycles
   1  -576.17272    995.282        0.2044        -0.869      18
   2  -576.18914    984.097        0.2052         -0.69      17
   3  -576.22633    976.182        0.0189         0.077      18
   4  -576.22745    981.894        0.0136         0.027      15
   5  -576.22433    986.269        0.0042         0.148      17
   6  -576.20496    997.195        0.0117        -0.354      16
   7  -576.21948    990.239        0.0043        -0.156      17
   8  -576.22286    988.704        0.0017          -0.2      21
   9  -576.22666    977.193        0.0078         0.113      18
  10  -576.22781    982.536        0.0014        -0.018      18

VASP's OSZICAR for S23, on the final 3×3×2 k-mesh:
       N       E                     dE             d eps       ncg     rms          rms(c)
DAV:   1     0.494727116122E+04    0.49473E+04   -0.21504E+05  4320   0.173E+03
DAV:   2     0.199927813580E+03   -0.47473E+04   -0.44228E+04  5655   0.662E+02
DAV:   3    -0.701596940804E+03   -0.90152E+03   -0.87016E+03  7500   0.261E+02
DAV:   4    -0.771893186218E+03   -0.70296E+02   -0.68518E+02  6930   0.915E+01
DAV:   5    -0.777254548491E+03   -0.53614E+01   -0.53098E+01  7575   0.234E+01
DAV:   6    -0.778000682809E+03   -0.74613E+00   -0.74508E+00  7830   0.651E+00    0.185E+02
DAV:   7    -0.611888273694E+03    0.16611E+03   -0.75366E+01  5250   0.375E+01    0.506E+01
DAV:   8    -0.601616890424E+03    0.10271E+02   -0.12905E+01  7365   0.120E+01    0.505E+01
DAV:   9    -0.582146030042E+03    0.19471E+02   -0.27600E+01  7860   0.239E+01    0.417E+01
DAV:  10    -0.576551976435E+03    0.55941E+01   -0.24084E+01  8010   0.200E+01    0.329E+01
DAV:  11    -0.577087257483E+03   -0.53528E+00   -0.91311E+00  5595   0.212E+01    0.135E+01
DAV:  12    -0.576937945182E+03    0.14931E+00   -0.64345E+00  6960   0.150E+01    0.108E+01
DAV:  13    -0.576615740092E+03    0.32221E+00   -0.19101E+00  6105   0.667E+00    0.141E+01
DAV:  14    -0.576529685972E+03    0.86054E-01   -0.56068E-01  7110   0.395E+00    0.168E+01
DAV:  15    -0.576459982118E+03    0.69704E-01   -0.21001E-01  6840   0.201E+00    0.164E+01
DAV:  16    -0.576479500629E+03   -0.19519E-01   -0.39024E-02  7185   0.697E-01    0.136E+01
DAV:  17    -0.576351219289E+03    0.12828E+00   -0.52381E-01  7905   0.489E+00    0.207E+00
DAV:  18    -0.576360662317E+03   -0.94430E-02   -0.11565E-01  5775   0.119E+00    0.272E+00
DAV:  19    -0.576362269936E+03   -0.16076E-02   -0.12577E-02  7185   0.447E-01    0.350E+00
DAV:  20    -0.576361821681E+03    0.44825E-03   -0.12043E-02  6180   0.451E-01    0.156E+00
DAV:  21    -0.576359480266E+03    0.23414E-02   -0.13406E-02  8160   0.620E-01    0.923E-01
DAV:  22    -0.576359876307E+03   -0.39604E-03   -0.24840E-03  5145   0.197E-01    0.690E-01
DAV:  23    -0.576359713073E+03    0.16323E-03   -0.64628E-04  7200   0.120E-01    0.263E-01
DAV:  24    -0.576359464868E+03    0.24820E-03   -0.11918E-03  6705   0.189E-01    0.273E-01
DAV:  25    -0.576359518384E+03   -0.53516E-04   -0.42911E-04  6540   0.999E-02    0.403E-01
DAV:  26    -0.576359469078E+03    0.49306E-04   -0.87881E-05  4965   0.382E-02    0.276E-01
DAV:  27    -0.576359453073E+03    0.16006E-04   -0.17362E-05  2835   0.216E-02
   1 F= -.57635945E+03 E0= -.57635945E+03  d E =-.129268E-10

S26, as DFT relaxed it:
P21; a 8.566, b 10.090, c 11.350, α 90.0, β 90.0, γ 90.0
Rb 2a 0.496 0.499 0.123
Rb 2a 0.994 0.504 0.627
Rb 2a 0.004 0.499 0.122
Rb 2a 0.506 0.504 0.626
Cu 2a 0.250 0.754 0.258
Cu 2a 0.250 0.751 0.759
Cu 2a 0.750 0.011 0.153
Cu 2a 0.250 0.489 0.400
Cu 2a 0.250 0.245 0.989
Cu 2a 0.250 0.250 0.489
Cu 2a 0.750 0.500 0.375
Cu 2a 0.250 0.000 0.123
B 2a 0.750 0.251 0.987
B 2a 0.750 0.252 0.498
B 2a 0.750 0.747 0.255
B 2a 0.750 0.749 0.766
O 2a 0.750 0.321 0.389
O 2a 0.750 0.119 0.491
O 2a 0.750 0.385 0.999
O 2a 0.750 0.180 0.887
O 2a 0.250 0.678 0.906
O 2a 0.250 0.828 0.404
O 2a 0.750 0.821 0.659
O 2a 0.750 0.615 0.754
O 2a 0.749 0.881 0.262
O 2a 0.750 0.672 0.157
O 2a 0.250 0.179 0.636
O 2a 0.250 0.320 0.133
Rb has 4 O at 2.77–2.83 Å; Cu has 2 O at 1.80–1.83 Å; B has 3 O at 1.35–1.42 Å.

The relaxation of S26 on the coarser k-mesh, printed by the script:
step   energy/eV  volume/Å³  force/(eV/Å)  pressure/GPa  cycles
   1  -576.12665    997.424        0.2098        -0.923      17
   2  -576.13953     987.24        0.2108        -0.621      17
   3  -576.17936    983.062        0.0562        -0.044      16
   4  -576.18224    981.149        0.0308         0.097      19
   5   -576.1829    981.211        0.0115        -0.076      26
   6  -576.18157    979.123         0.017         0.302      24
   7  -576.18271    981.022        0.0105         0.086      18

VASP's OSZICAR for S26, on the final 3×3×2 k-mesh:
       N       E                     dE             d eps       ncg     rms          rms(c)
DAV:   1     0.494561306413E+04    0.49456E+04   -0.21526E+05  4320   0.173E+03
DAV:   2     0.190640683674E+03   -0.47550E+04   -0.44280E+04  5670   0.663E+02
DAV:   3    -0.703511177876E+03   -0.89415E+03   -0.86410E+03  7515   0.261E+02
DAV:   4    -0.772060034275E+03   -0.68549E+02   -0.66924E+02  6960   0.906E+01
DAV:   5    -0.777278065524E+03   -0.52180E+01   -0.51719E+01  7530   0.232E+01
DAV:   6    -0.778019521230E+03   -0.74146E+00   -0.74037E+00  7950   0.657E+00    0.187E+02
DAV:   7    -0.611866677695E+03    0.16615E+03   -0.75157E+01  5190   0.375E+01    0.509E+01
DAV:   8    -0.601596431920E+03    0.10270E+02   -0.13253E+01  7410   0.121E+01    0.508E+01
DAV:   9    -0.582165313956E+03    0.19431E+02   -0.27381E+01  7890   0.239E+01    0.419E+01
DAV:  10    -0.576513709502E+03    0.56516E+01   -0.24606E+01  8010   0.203E+01    0.329E+01
DAV:  11    -0.577053305114E+03   -0.53960E+00   -0.92663E+00  5610   0.216E+01    0.136E+01
DAV:  12    -0.576798189998E+03    0.25512E+00   -0.59125E+00  6945   0.146E+01    0.107E+01
DAV:  13    -0.576564400601E+03    0.23379E+00   -0.17662E+00  6135   0.666E+00    0.146E+01
DAV:  14    -0.576476017258E+03    0.88383E-01   -0.59401E-01  6975   0.412E+00    0.171E+01
DAV:  15    -0.576416045019E+03    0.59972E-01   -0.28405E-01  6420   0.247E+00    0.164E+01
DAV:  16    -0.576434721009E+03   -0.18676E-01   -0.56370E-02  7275   0.901E-01    0.122E+01
DAV:  17    -0.576309367023E+03    0.12535E+00   -0.44437E-01  7515   0.479E+00    0.213E+00
DAV:  18    -0.576316339035E+03   -0.69720E-02   -0.15496E-01  6300   0.124E+00    0.328E+00
DAV:  19    -0.576317954583E+03   -0.16155E-02   -0.11047E-02  6915   0.458E-01    0.279E+00
DAV:  20    -0.576317855788E+03    0.98795E-04   -0.60369E-03  7230   0.344E-01    0.288E+00
DAV:  21    -0.576317726198E+03    0.12959E-03   -0.11680E-02  8100   0.661E-01    0.122E+00
DAV:  22    -0.576318023464E+03   -0.29727E-03   -0.20549E-03  5955   0.197E-01    0.106E+00
DAV:  23    -0.576317703432E+03    0.32003E-03   -0.46152E-04  7290   0.889E-02    0.592E-01
DAV:  24    -0.576316804959E+03    0.89847E-03   -0.33732E-03  5970   0.262E-01    0.269E-01
DAV:  25    -0.576316796717E+03    0.82424E-05   -0.44991E-04  7110   0.112E-01    0.194E-01
DAV:  26    -0.576316786789E+03    0.99279E-05   -0.72282E-05  4800   0.352E-02
   1 F= -.57631679E+03 E0= -.57631679E+03  d E =-.346046E-28

S28, as DFT relaxed it:
P21/c; a 8.271, b 10.696, c 12.986, α 90.0, β 129.0, γ 90.0
Rb 4e 0.920 0.304 0.944
Rb 4e 0.511 0.221 0.969
Cu 4e 0.708 0.534 0.030
Cu 4e 0.202 0.030 0.006
Cu 4e 0.051 0.383 0.723
Cu 4e 0.579 0.779 0.812
B 4e 0.030 0.639 0.753
B 4e 0.472 0.534 0.767
O 4e 0.508 0.411 0.801
O 4e 0.403 0.381 0.126
O 4e 0.884 0.851 0.119
O 4e 0.838 0.466 0.192
O 4e 0.340 0.917 0.142
O 4e 0.061 0.729 0.838
Rb has 5 O at 2.75–3.21 Å; Cu has 2 O at 1.81–1.86 Å; B has 3 O at 1.36–1.42 Å.

The relaxation of S28 on the coarser k-mesh, printed by the script:
step   energy/eV  volume/Å³  force/(eV/Å)  pressure/GPa  cycles
   1  -576.15952      981.7         0.219         -0.81      26
   2  -576.19362    970.479        0.2201        -0.609      17
   3  -576.27603    955.093         0.086        -0.127      22
   4  -576.31614    949.281        0.2573        -0.238      22
   5  -576.33012    942.705        0.6053         -0.27      22
   6  -576.37334    942.732        0.3911        -0.118      16
   7  -576.41988    939.764        0.4159        -0.167      22
   8   -576.4768    931.514        0.3092        -0.294      24
   9  -576.49957    923.116        0.2489         0.053      18
  10  -576.54263    912.168        0.3023        -0.206      18
  11  -576.55902    900.869        0.4773        -0.301      20
  12  -576.57762    891.432        0.4022        -0.211      18
  13  -576.57626    888.851        0.1928         0.251      16
  14  -576.60801    882.787        0.1223        -0.065      19
  15  -576.61282    887.604         0.083         0.072      17
  16  -576.60933    893.055        0.0335         0.008      18

VASP's OSZICAR for S28, on the final 3×3×2 k-mesh:
       N       E                     dE             d eps       ncg     rms          rms(c)
DAV:   1     0.502536360347E+04    0.50254E+04   -0.21843E+05  5400   0.176E+03
DAV:   2     0.178142542506E+03   -0.48472E+04   -0.45172E+04  6975   0.685E+02
DAV:   3    -0.701017042462E+03   -0.87916E+03   -0.84782E+03  9525   0.263E+02
DAV:   4    -0.769405167660E+03   -0.68388E+02   -0.66677E+02  8625   0.915E+01
DAV:   5    -0.774446087060E+03   -0.50409E+01   -0.49853E+01  9465   0.226E+01
DAV:   6    -0.775118880082E+03   -0.67279E+00   -0.67168E+00  9795   0.626E+00    0.188E+02
DAV:   7    -0.609841175346E+03    0.16528E+03   -0.74467E+01  6435   0.376E+01    0.501E+01
DAV:   8    -0.600118439049E+03    0.97227E+01   -0.14125E+01  9300   0.125E+01    0.503E+01
DAV:   9    -0.582506896823E+03    0.17612E+02   -0.23743E+01 10020   0.226E+01    0.418E+01
DAV:  10    -0.576867738640E+03    0.56392E+01   -0.24297E+01  9780   0.207E+01    0.330E+01
DAV:  11    -0.577437238005E+03   -0.56950E+00   -0.99390E+00  7200   0.240E+01    0.136E+01
DAV:  12    -0.576971165908E+03    0.46607E+00   -0.40085E+00  8700   0.132E+01    0.990E+00
DAV:  13    -0.576763163275E+03    0.20800E+00   -0.96065E-01  8370   0.503E+00    0.137E+01
DAV:  14    -0.576702229421E+03    0.60934E-01   -0.85592E-01  8655   0.445E+00    0.162E+01
DAV:  15    -0.576807971937E+03   -0.10574E+00   -0.41518E-01  7095   0.506E+00    0.152E+01
DAV:  16    -0.576801157010E+03    0.68149E-02   -0.19164E-01  9015   0.235E+00    0.112E+01
DAV:  17    -0.576730861169E+03    0.70296E-01   -0.19415E-01 10200   0.246E+00    0.252E+00
DAV:  18    -0.576719843900E+03    0.11017E-01   -0.75161E-02  7680   0.156E+00    0.363E+00
DAV:  19    -0.576716595429E+03    0.32485E-02   -0.37702E-02  9885   0.106E+00    0.300E+00
DAV:  20    -0.576716594921E+03    0.50825E-06   -0.69813E-03  8565   0.445E-01    0.130E+00
DAV:  21    -0.576716988663E+03   -0.39374E-03   -0.36138E-03  8895   0.439E-01    0.785E-01
DAV:  22    -0.576717531888E+03   -0.54323E-03   -0.41490E-03  8115   0.378E-01    0.967E-01
DAV:  23    -0.576717122194E+03    0.40969E-03   -0.69612E-04  8760   0.137E-01    0.640E-01
DAV:  24    -0.576717079089E+03    0.43105E-04   -0.15773E-04  7515   0.435E-02    0.532E-01
DAV:  25    -0.576716629033E+03    0.45006E-03   -0.54985E-04  9105   0.139E-01    0.421E-01
DAV:  26    -0.576716527802E+03    0.10123E-03   -0.52281E-04 10065   0.111E-01    0.231E-01
DAV:  27    -0.576716533311E+03   -0.55092E-05   -0.61973E-05  5160   0.419E-02
   1 F= -.57671653E+03 E0= -.57671653E+03  d E =-.435897E-12

CuO, as DFT relaxed it:
Cccm; a 4.056, b 4.071, c 5.157, α 90.0, β 90.0, γ 90.0
Cu 4f 0.250 0.250 0.500
O 4b 0.000 0.500 0.250
Cu has 4 O at 1.93 Å.

The relaxation of CuO on the coarser k-mesh, printed by the script:
step  energy/eV  volume/Å³  force/(eV/Å)  pressure/GPa  cycles
   1  -35.72447     42.475         0.001         0.895      20
   2   -35.7263     42.519        0.0007         0.039      12
   3  -35.72653     42.577             0         0.077      13

VASP's OSZICAR for CuO, on the final 12×12×7 k-mesh:
       N       E                     dE             d eps       ncg     rms          rms(c)
DAV:   1     0.421788380088E+03    0.42179E+03   -0.19492E+04 33256   0.151E+03
DAV:   2    -0.110240667427E+02   -0.43281E+03   -0.38555E+03 36814   0.560E+02
DAV:   3    -0.508253030328E+02   -0.39801E+02   -0.38141E+02 43182   0.194E+02
DAV:   4    -0.520173270636E+02   -0.11920E+01   -0.11875E+01 43480   0.424E+01
DAV:   5    -0.520647595188E+02   -0.47432E-01   -0.47425E-01 45486   0.798E+00
DAV:   6    -0.520660236471E+02   -0.12641E-02   -0.12641E-02 45700   0.107E+00    0.223E+01
DAV:   7    -0.359799348557E+02    0.16086E+02   -0.17394E+01 43126   0.758E+01    0.253E+01
DAV:   8    -0.358632369825E+02    0.11670E+00   -0.20263E+00 48832   0.146E+01    0.187E+01
DAV:   9    -0.357281546877E+02    0.13508E+00   -0.65890E-01 47856   0.111E+01    0.813E+00
DAV:  10    -0.357614560751E+02   -0.33301E-01   -0.23935E-01 58074   0.747E+00    0.238E+00
DAV:  11    -0.357390113864E+02    0.22445E-01   -0.41273E-02 48580   0.327E+00    0.126E+00
DAV:  12    -0.357272572449E+02    0.11754E-01   -0.33561E-02 59402   0.311E+00    0.409E-01
DAV:  13    -0.357279581469E+02   -0.70090E-03   -0.56841E-03 38356   0.888E-01    0.232E-01
DAV:  14    -0.357281891448E+02   -0.23100E-03   -0.35452E-04 53896   0.404E-01    0.113E-01
DAV:  15    -0.357282828603E+02   -0.93716E-04   -0.18662E-04 44576   0.129E-01    0.599E-02
DAV:  16    -0.357282992166E+02   -0.16356E-04   -0.35664E-05 43996   0.181E-01    0.191E-02
DAV:  17    -0.357283031144E+02   -0.38977E-05   -0.58213E-06 38576   0.494E-02    0.672E-03
DAV:  18    -0.357283042500E+02   -0.11356E-05   -0.16894E-06 23526   0.158E-02
   1 F= -.35728304E+02 E0= -.35726687E+02  d E =-.323381E-02  mag=     1.8759

Cu, as DFT relaxed it:
Fm-3m; a 3.561, b 3.561, c 3.561, α 90.0, β 90.0, γ 90.0
Cu 4a 0.000 0.000 0.000
Cu has 12 neighbours at 2.52 Å.

The relaxation of Cu on the coarser k-mesh, printed by the script:
step  energy/eV  volume/Å³  force/(eV/Å)  pressure/GPa  cycles
   1  -10.55191     11.454             0        -2.731       8
   2  -10.55364     11.261             0        -0.175      11
   3  -10.54622     11.261             0         0.395       8
   4  -10.54627     11.286             0        -0.132      12

VASP's OSZICAR for Cu, on the final 16×16×16 k-mesh:
       N       E                     dE             d eps       ncg     rms          rms(c)
DAV:   1    -0.106254154828E+02   -0.10625E+02   -0.66552E-01  6004   0.853E+00    0.321E+00
DAV:   2    -0.105714252997E+02    0.53990E-01   -0.10028E+00  7188   0.109E+01    0.164E+00
DAV:   3    -0.105464818891E+02    0.24943E-01   -0.16833E-01  7212   0.416E+00    0.105E-01
DAV:   4    -0.105470210591E+02   -0.53917E-03   -0.15921E-03  7096   0.243E-01    0.528E-02
DAV:   5    -0.105470347715E+02   -0.13712E-04   -0.20643E-05  6572   0.570E-02    0.272E-02
DAV:   6    -0.105470245210E+02    0.10250E-04   -0.45986E-05  7136   0.574E-02    0.409E-03
DAV:   7    -0.105470248408E+02   -0.31983E-06   -0.86348E-07  6920   0.887E-03    0.235E-03
DAV:   8    -0.105470249001E+02   -0.59231E-07   -0.22248E-08  4140   0.131E-03
   1 F= -.10547025E+02 E0= -.10546271E+02  d E =-.150812E-02
